# A comparison of magnetic orders under pressure for FeCl3: MnVFeCl8

Its self-consistent runs. A gap that is reported also takes in k-points off these meshes
| Program | Functional | Cutoff (eV) | Cell | Å³/atom | k-points | Energy (eV) | Band edges on its mesh (eV) | Pressure (GPa) | Largest force (eV/Å) |
| --- | --- | --- | --- | --- | --- | --- | --- | --- | --- |
| Our DFT code | r2scan+rvv10 (spin) | 500 | Fe4Cl12 | 22.964 | 50 | −30951.95559 | 2.8924 4.2589 | −0.063 | 0.0019 |
| Our DFT code | r2scan+rvv10 (spin) | 500 | Fe4Cl12 | 23.195 | 50 | −30951.94596 | 2.7752 4.1470 | −0.320 | 0.0015 |
| Our DFT code | r2scan+rvv10 (spin) | 500 | Fe4Cl12 | 23.195 | 50 | −30951.95076 | 2.7702 4.1515 | −0.328 | 0.0002 |
| Our DFT code | r2scan+rvv10 (spin) | 500 | Fe4Cl12 | 23.195 | 50 | −30951.94974 | 2.7740 4.1497 | −0.166 | 0.0019 |
| Our DFT code | r2scan+rvv10 (spin) | 500 | Fe4Cl12 | 22.964 | 50 | −30951.95381 | 2.8826 4.2586 | −0.065 | 0.0005 |
| Our DFT code | r2scan+rvv10 (spin) | 500 | Fe4Cl12 | 22.964 | 50 | −30951.95455 | 2.8905 4.2573 | −0.064 | 0.0022 |
| Our DFT code | r2scan+rvv10 (spin) | 500 | Fe4Cl12 | 22.964 | 50 | −30951.95097 | 2.8863 4.2581 | −0.064 | 0.0018 |
| Our DFT code | r2scan+rvv10 (spin) | 500 | Fe4Cl12 | 22.510 | 50 | −30951.95196 | 3.1387 4.4789 | 0.293 | 0.0017 |
| Our DFT code | r2scan+rvv10 (spin) | 500 | Fe4Cl12 | 23.428 | 50 | −30951.94357 | 2.6524 4.0409 | −0.379 | 0.0012 |
| Our DFT code | r2scan+rvv10 (spin) | 500 | Fe4Cl12 | 22.510 | 50 | −30951.95192 | 3.1387 4.4789 | 0.298 | 0.0017 |
| Our DFT code | r2scan+rvv10 (spin) | 500 | Fe4Cl12 | 23.428 | 50 | −30951.94362 | 2.6523 4.0409 | −0.384 | 0.0012 |
| Our DFT code | r2scan+rvv10 (spin) | 500 | Fe4Cl12 | 22.510 | 50 | −30951.91815 | 3.1679 4.3968 | 0.494 | 0.0789 |
| Our DFT code | r2scan+rvv10 (spin) | 500 | Fe4Cl12 | 22.964 | 50 | −30951.92516 | 2.9283 4.1752 | 0.121 | 0.0797 |
| Our DFT code | r2scan+rvv10 (spin) | 500 | Fe4Cl12 | 23.428 | 50 | −30951.91602 | 2.6942 3.9584 | −0.213 | 0.0765 |
